# A search for the voltage window for F1-1: Ti2Sn3S7O28

Its self-consistent runs, the preliminary ones and those for corrections included. Energies and band edges depend on the cutoff and k-points, and different programs and functionals share no zero
| Program | Functional | Cutoff (eV) | Cell | Å³/atom | k-points | Energy (eV) | Pressure (GPa) | Largest force (eV/Å) |
| --- | --- | --- | --- | --- | --- | --- | --- | --- |
| VASP | r2scan+rvv10 (spin) | 500 | Sn2O4 | 12.091 | 15 | −83.33456 |  | 0.0493 |
| VASP | r2scan+rvv10 | 600 | Sn2O4 | 12.034 | 12 | −83.33603 | −0.226 | 0.0032 |
| VASP | r2scan+rvv10 | 600 | Sn2O4 | 12.034 | 42 | −83.34061 | −0.148 | 0.0051 |
| VASP | r2scan+rvv10 (spin) | 500 | Sn4S6O24 | 15.006 | 4 | −332.94546 |  | 0.1870 |
| VASP | r2scan+rvv10 | 600 | Sn4S6O24 | 13.371 | 4 | −333.37958 | 0.051 | 0.0192 |
| VASP | r2scan+rvv10 | 600 | Sn4S6O24 | 13.378 | 4 | −333.38016 | 0.010 | 0.0060 |
| VASP | r2scan+rvv10 | 600 | Sn4S6O24 | 13.378 | 14 | −333.38136 | −0.036 | 0.0055 |
| VASP | r2scan+rvv10 (spin) | 500 | Ti1S2O8 | 12.332 | 8 | −97.65786 |  | 0.0593 |
| VASP | r2scan+rvv10 | 600 | Ti1S2O8 | 12.195 | 8 | −97.72668 | −0.054 | 0.0040 |
| VASP | r2scan+rvv10 | 600 | Ti1S2O8 | 12.195 | 30 | −97.72706 | −0.125 | 0.0039 |
| VASP | r2scan+rvv10 (spin) | 500 | Li8S8O28 | 12.301 | 6 | −335.45703 |  | 0.2441 |
| VASP | r2scan+rvv10 | 600 | Li8S8O28 | 11.645 | 4 | −335.87946 | 0.023 | 0.0160 |
| VASP | r2scan+rvv10 | 600 | Li8S8O28 | 11.645 | 15 | −335.88004 | −0.101 | 0.0168 |
| VASP | r2scan+rvv10 (spin) | 500 | Ti4S4O20 | 12.010 | 8 | −269.55879 |  | 0.1167 |
| VASP | r2scan+rvv10 | 600 | Ti4S4O20 | 11.724 | 6 | −269.73210 | 0.053 | 0.0316 |
| VASP | r2scan+rvv10 | 600 | Ti4S4O20 | 11.724 | 24 | −269.73210 | 0.073 | 0.0326 |
